# A search for the voltage window for F1-1: Co3Mo5F26

Its self-consistent runs, the preliminary ones and those for corrections included. Energies and band edges depend on the cutoff and k-points, and different programs and functionals share no zero
| Program | Functional | Cutoff (eV) | Cell | Å³/atom | k-points | Energy (eV) | Pressure (GPa) | Largest force (eV/Å) |
| --- | --- | --- | --- | --- | --- | --- | --- | --- |
| VASP | r2scan+rvv10 (spin) | 500 | Mo4F20 | 14.004 | 9 | −227.43891 |  | 0.3297 |
| VASP | r2scan+rvv10 (spin) | 600 | Mo4F20 | 13.338 | 9 | −227.47982 | −0.033 | 0.0241 |
| VASP | r2scan+rvv10 (spin) | 600 | Mo4F20 | 13.338 | 34 | −227.47934 | −0.067 | 0.0242 |
| VASP | r2scan+rvv10 | 500 | Mo4F20 | 13.338 | 14 | −226.17374 |  | 0.6537 |
| VASP | r2scan+rvv10 (spin) | 500 | Mo4F20 | 13.338 | 14 | −227.50679 |  | 0.0232 |
| VASP | r2scan+rvv10 (spin) | 500 | Mo4F20 | 13.338 | 14 | −227.61732 |  | 0.2264 |
| VASP | r2scan+rvv10 (spin) | 500 | Mo4F20 | 13.338 | 19 | −227.55127 |  | 0.1337 |
| VASP | r2scan+rvv10 (spin) | 600 | Mo4F20 | 13.338 | 24 | −227.58987 | −0.290 | 0.2327 |
| VASP | r2scan+rvv10 (spin) | 500 | Mo2F6 | 13.770 | 10 | −90.77769 |  | 0.5254 |
| VASP | r2scan+rvv10 (spin) | 600 | Mo2F6 | 13.277 | 6 | −90.96695 | −0.129 | 0.0113 |
| VASP | r2scan+rvv10 | 500 | Mo2F6 | 13.277 | 10 | −87.53663 |  | 0.4971 |
| VASP | r2scan+rvv10 (spin) | 500 | Mo2F6 | 13.277 | 10 | −90.98574 |  | 0.0025 |
| VASP | r2scan+rvv10 (spin) | 500 | Mo2F6 | 13.277 | 10 | −91.04104 |  | 0.0966 |
| VASP | r2scan+rvv10 (spin) | 500 | Mo4F12 | 13.277 | 16 | −182.00778 |  | 0.1097 |
| VASP | r2scan+rvv10 (spin) | 500 | Mo2F6 | 13.277 | 13 | −90.98682 |  | 0.0016 |
| VASP | r2scan+rvv10 (spin) | 500 | Mo4F12 | 13.277 | 16 | −182.04532 |  | 0.0914 |
| VASP | r2scan+rvv10 (spin) | 600 | Mo2F6 | 13.277 | 28 | −91.02405 | −0.836 | 0.1030 |
| VASP | r2scan+rvv10 (spin) | 500 | Co1Mo1F6 | 12.900 | 14 | −77.17605 |  | 0.1025 |
| VASP | r2scan+rvv10 (spin) | 600 | Co1Mo1F6 | 12.525 | 18 | −77.68473 | 0.217 | 0.0330 |
| VASP | r2scan+rvv10 (spin) | 600 | Co1Mo1F6 | 12.525 | 40 | −77.23046 | −0.192 | 0.0865 |
| VASP | r2scan+rvv10 | 500 | Co1Mo1F6 | 12.525 | 30 | −75.30320 |  | 0.3830 |
| VASP | r2scan+rvv10 (spin) | 500 | Co1Mo1F6 | 12.525 | 30 | −77.20940 |  | 0.0932 |
| VASP | r2scan+rvv10 (spin) | 500 | Co1Mo1F6 | 12.525 | 30 | −76.87862 |  | 0.2607 |
| VASP | r2scan+rvv10 (spin) | 500 | Co1Mo1F6 | 12.525 | 30 | −77.78345 |  | 0.0364 |
| VASP | r2scan+rvv10 (spin) | 500 | Co2Mo2F12 | 12.525 | 52 | −155.40467 |  | 0.1014 |
| VASP | r2scan+rvv10 (spin) | 500 | Co1Mo1F6 | 12.525 | 36 | −77.20662 |  | 0.0873 |
| VASP | r2scan+rvv10 (spin) | 500 | Co2Mo2F12 | 12.525 | 15 | −154.58247 |  | 0.4532 |
| VASP | r2scan+rvv10 (spin) | 500 | Co2Mo2F12 | 12.525 | 52 | −154.83948 |  | 0.4315 |
| VASP | r2scan+rvv10 (spin) | 500 | Co2Mo2F12 | 12.525 | 52 | −155.46025 |  | 0.1974 |
| VASP | r2scan+rvv10 (spin) | 600 | Co1Mo1F6 | 12.425 | 14 | −77.80606 | −0.088 | 0.0006 |
| VASP | r2scan+rvv10 (spin) | 600 | Co1Mo1F6 | 12.425 | 40 | −77.45548 | −1.536 | 0.1847 |
| VASP | r2scan+rvv10 (spin) | 600 | Co1Mo1F6 | 12.425 | 78 | −77.80630 | −0.081 | 0.0006 |
| VASP | r2scan+rvv10 (spin) | 500 | Co2F4 | 11.497 | 15 | −52.60807 |  | 0.0046 |
| VASP | r2scan+rvv10 (spin) | 600 | Co2F4 | 11.430 | 12 | −52.65727 | 0.070 | 0.0014 |
| VASP | r2scan+rvv10 | 500 | Co2F4 | 11.430 | 15 | −49.04604 |  | 0.0467 |
| VASP | r2scan+rvv10 (spin) | 500 | Co2F4 | 11.430 | 15 | −52.60680 |  | 0.0091 |
| VASP | r2scan+rvv10 (spin) | 500 | Co2F4 | 11.430 | 15 | −52.63915 |  | 0.0025 |
| VASP | r2scan+rvv10 (spin) | 500 | Co4F8 | 11.430 | 9 | −105.24031 |  | 0.0592 |
| VASP | r2scan+rvv10 (spin) | 500 | Co4F8 | 11.430 | 14 | −104.98935 |  | 0.1536 |
| VASP | r2scan+rvv10 (spin) | 500 | Co2F4 | 11.430 | 16 | −52.60465 |  | 0.0093 |
| VASP | r2scan+rvv10 (spin) | 500 | Co4F8 | 11.430 | 9 | −105.25382 |  | 0.1034 |
| VASP | r2scan+rvv10 (spin) | 500 | Co4F8 | 11.430 | 15 | −105.25309 |  | 0.0434 |
| VASP | r2scan+rvv10 (spin) | 600 | Co2F4 | 11.430 | 42 | −52.68891 | −0.208 | 0.0103 |
| VASP | r2scan+rvv10 (spin) | 500 | Li4Mo2F12 | 10.879 | 9 | −156.69839 |  | 0.2172 |
| VASP | r2scan+rvv10 (spin) | 600 | Li4Mo2F12 | 10.848 | 9 | −156.72417 | −0.068 | 0.0269 |
| VASP | r2scan+rvv10 (spin) | 600 | Li4Mo2F12 | 10.848 | 24 | −156.72402 | −0.247 | 0.0277 |
| VASP | r2scan+rvv10 | 500 | Li4Mo2F12 | 10.848 | 12 | −154.24861 |  | 0.2099 |
| VASP | r2scan+rvv10 (spin) | 500 | Li4Mo2F12 | 10.848 | 12 | −156.73418 |  | 0.0319 |
| VASP | r2scan+rvv10 (spin) | 500 | Li4Mo2F12 | 10.848 | 12 | −156.73311 |  | 0.0315 |
| VASP | r2scan+rvv10 (spin) | 500 | Li8Mo4F24 | 10.848 | 14 | −313.53583 |  | 0.0387 |
| VASP | r2scan+rvv10 (spin) | 500 | Li4Mo2F12 | 10.848 | 15 | −156.73842 |  | 0.0319 |
| VASP | r2scan+rvv10 (spin) | 600 | Li8Mo4F24 | 10.848 | 22 | −313.44707 | −0.238 | 0.0278 |
